# Thermodynamic integration for S2: RbXeF3

Its self-consistent runs, the preliminary ones and those for corrections included. Energies and band edges depend on the cutoff and k-points, and different programs and functionals share no zero
| Program | Functional | Cutoff (eV) | Cell | Å³/atom | k-points | Energy (eV) | Pressure (GPa) | Largest force (eV/Å) |
| --- | --- | --- | --- | --- | --- | --- | --- | --- |
| VASP | r2scan+rvv10 | 600 | Rb4Xe4F12 | 20.596 | 12 | −221.12678 | −0.006 | 0.0070 |
| VASP | r2scan+rvv10 | 600 | Rb8Xe8F24 | 23.574 | 4 | −436.78314 | −0.003 | 3.4180 |
| VASP | r2scan+rvv10 | 600 | Rb8Xe8F24 | 22.895 | 3 | −436.88654 | 0.202 | 2.6355 |
| VASP | r2scan+rvv10 | 600 | Rb8Xe8F24 | 24.752 | 4 | −432.20076 | 0.735 | 3.1150 |
| VASP | r2scan+rvv10 | 600 | Rb8Xe8F24 | 20.849 | 3 | −441.30008 | 0.044 | 1.0843 |
| VASP | r2scan+rvv10 | 600 | Rb8Xe8F24 | 25.763 | 4 | −430.85442 | 0.367 | 4.1209 |
| VASP | r2scan+rvv10 | 600 | Rb8Xe8F24 | 25.602 | 3 | −434.28630 | 0.601 | 2.7664 |
| VASP | r2scan+rvv10 | 600 | Rb8Xe8F24 | 22.882 | 4 | −438.97049 | −0.457 | 1.7730 |
| VASP | r2scan+rvv10 | 600 | Rb8Xe8F24 | 21.507 | 3 | −438.68156 | 0.149 | 2.1920 |
| VASP | r2scan+rvv10 | 600 | Rb8Xe8F24 | 25.362 | 4 | −432.18193 | −0.193 | 3.5411 |
| VASP | r2scan+rvv10 | 600 | Rb8Xe8F24 | 22.461 | 3 | −439.33553 | −0.660 | 2.2399 |
| VASP | r2scan+rvv10 | 600 | Rb8Xe8F24 | 21.277 | 4 | −440.80483 | −0.330 | 1.2280 |
| VASP | r2scan+rvv10 | 600 | Rb8Xe8F24 | 21.628 | 3 | −439.99647 | −0.558 | 1.6757 |
| VASP | r2scan+rvv10 | 600 | Rb8Xe8F24 | 26.942 | 4 | −430.88817 | −1.192 | 3.6736 |
